# Phonons of KZnF3 in DFT: K12Mg4Zn3Sn5F36

Calculated with VASP (r²SCAN+rVV10) and phonopy.

## The displacements

| Run | Atom | Displacement (Å) | Energy above the undisplaced cell (meV) | Restoring force over displacement (eV/Å²) | Electronic steps |
| --- | --- | --- | --- | --- | --- |
| 1 | F 1 | 0.0141 0.0141 0.0000 | −0.59 | 7.451 | 22 |
| 2 | K 49 | 0.0141 0.0141 0.0000 | 0.20 | 2.633 | 15 |
| 3 | Zn 65 | 0.0141 0.0141 0.0000 | 1.47 | 12.201 | 14 |
| 4 | F 1 | −0.0141 −0.0141 0.0000 | −0.54 | 7.461 | 25 |
| 5 | K 49 | −0.0141 −0.0141 0.0000 | 0.15 | 2.625 | 17 |
| 6 | Zn 65 | −0.0141 −0.0141 0.0000 | 1.48 | 12.230 | 22 |

## The run that the report quotes

```
DAV:  19    -0.630626395598E+03    0.24219E-05   -0.25888E-06   616   0.131E-02    0.119E-02
DAV:  20    -0.630626391272E+03    0.43261E-05   -0.26281E-07   552   0.143E-02    0.114E-02
DAV:  21    -0.630626396283E+03   -0.50113E-05   -0.74208E-06   736   0.569E-02    0.123E-02
DAV:  22    -0.630626371163E+03    0.25120E-04   -0.12774E-06   552   0.291E-02    0.842E-03
DAV:  23    -0.630626345204E+03    0.25959E-04   -0.24697E-06   552   0.391E-02    0.521E-03
DAV:  24    -0.630626355698E+03   -0.10494E-04   -0.68932E-07   552   0.138E-02    0.547E-03
DAV:  25    -0.630626357308E+03   -0.16099E-05   -0.64368E-07   552   0.537E-03
   1 F= -.63062636E+03 E0= -.63062636E+03  d E =-.185880E-21
```

```
  FREE ENERGIE OF THE ION-ELECTRON SYSTEM (eV)
  ---------------------------------------------------
  free  energy   TOTEN  =      -630.62635731 eV

  energy  without entropy=     -630.62635731  energy(sigma->0) =     -630.62635731
 POSITION                                       TOTAL-FORCE (eV/Angst)
 -----------------------------------------------------------------------------------
     10.06308      4.01675     -4.03089         0.176533      0.034484     -0.000000
     14.10811      4.03089     -4.03089        -0.004040      0.000834      0.000000
     10.07722      4.03089      4.03089        -0.000266     -0.000271      0.000000
     14.10811      4.03089      4.03089        -0.003463      0.000857     -0.000000
     10.07722      0.00000      4.03089         0.003266     -0.001742      0.000000
      6.04633      0.00000     -4.03089        -0.005257     -0.003332      0.000000
     10.07722      0.00000     -4.03089         0.003011     -0.001745      0.000000
      6.04633      0.00000      4.03089        -0.001907      0.001190      0.000000
     10.07722      4.03089      0.00000         0.002992      0.000737     -0.000016
     14.10811      4.03089      0.00000        -0.003439      0.000216     -0.002236
     18.13900      4.03089     -0.00000         0.002992      0.000737      0.000016
      6.04633      4.03089      0.00000        -0.003439      0.000216      0.002236
      2.01544      0.00000      0.00000         0.000977     -0.000962     -0.001266
      6.04633      0.00000      0.00000        -0.000933     -0.000234      0.000009
     10.07722      0.00000      0.00000         0.000977     -0.000962      0.001266
     14.10811      0.00000     -0.00000        -0.000933     -0.000234     -0.000009
     12.09267      2.01544     -4.03089         0.001374      0.013669      0.000000
      8.06178      2.01544      4.03089        -0.000242      0.000480      0.000000
     12.09267      2.01544      4.03089        -0.000960     -0.001590      0.000000
      8.06178      2.01544     -4.03089        -0.015008     -0.027999     -0.000000
     12.09267      6.04633     -4.03089        -0.014418     -0.026874      0.000000
     16.12356      6.04633     -4.03089        -0.000931     -0.000985      0.000000
     12.09267      6.04633      4.03089        -0.000268      0.000718      0.000000
     16.12356      6.04633      4.03089         0.001503      0.013453     -0.000000
     12.09267      2.01544      0.00000         0.000302      0.001559     -0.000503
     16.12356      2.01544     -0.00000        -0.000203     -0.000722     -0.001600
      4.03089      2.01544      0.00000         0.000302      0.001559      0.000503
      8.06178      2.01544      0.00000        -0.000203     -0.000722      0.001600
     12.09267      6.04633      0.00000        -0.000233     -0.001495     -0.001600
     16.12356      6.04633      0.00000         0.000329      0.000772     -0.000475
     20.15444      6.04633     -0.00000        -0.000233     -0.001495      0.001600
      8.06178      6.04633      0.00000         0.000329      0.000772      0.000475
     12.09267      4.03089     -6.04633        -0.006636      0.002775      0.020271
      8.06178      4.03089      2.01544        -0.000591     -0.000018      0.000509
     12.09267      4.03089      2.01544        -0.000619      0.000006     -0.001186
     16.12356      4.03089      2.01544        -0.006625      0.002891     -0.020884
     12.09267      0.00000      2.01544        -0.000521     -0.001842      0.002221
      8.06178      0.00000     -6.04633        -0.000489     -0.001855     -0.001637
      4.03089      0.00000      2.01544         0.000576      0.000261      0.000663
      8.06178      0.00000      2.01544         0.000599      0.000246     -0.000204
     12.09267      4.03089     -2.01544        -0.006636      0.002775     -0.020271
     16.12356      4.03089     -2.01544        -0.000591     -0.000018     -0.000509
     12.09267      4.03089      6.04633        -0.000619      0.000006      0.001186
      8.06178      4.03089     -2.01544        -0.006625      0.002891      0.020884
      4.03089      0.00000     -2.01544        -0.000521     -0.001842     -0.002221
      8.06178      0.00000     -2.01544        -0.000489     -0.001855      0.001637
     12.09267      0.00000     -2.01544         0.000576      0.000261     -0.000663
      8.06178      0.00000      6.04633         0.000599      0.000246      0.000204
     10.07722      2.01544     -6.04633        -0.004758     -0.001805      0.001227
      6.04633      2.01544      2.01544         0.001207     -0.001380     -0.001030
     10.07722      2.01544      2.01544        -0.000129      0.000495     -0.000445
     14.10811      2.01544      2.01544         0.002781      0.001339      0.001710
     18.13900      6.04633      2.01544        -0.004741     -0.001586     -0.001392
     14.10811      6.04633     -6.04633         0.002760      0.001385     -0.001661
     10.07722      6.04633      2.01544        -0.000139      0.000525      0.000468
     14.10811      6.04633      2.01544         0.001200     -0.001362      0.001046
     10.07722      2.01544     -2.01544        -0.004758     -0.001805     -0.001227
     14.10811      2.01544     -2.01544         0.001207     -0.001380      0.001030
     10.07722      2.01544      6.04633        -0.000129      0.000495      0.000445
      6.04633      2.01544     -2.01544         0.002781      0.001339     -0.001710
     10.07722      6.04633     -2.01544        -0.004741     -0.001586      0.001392
     14.10811      6.04633     -2.01544         0.002760      0.001385      0.001661
     18.13900      6.04633     -2.01544        -0.000139      0.000525     -0.000468
     14.10811      6.04633      6.04633         0.001200     -0.001362     -0.001046
     12.09267      4.03089     -4.03089        -0.052761     -0.008683     -0.000000
      8.06178      4.03089      4.03089         0.003063      0.000479      0.000000
     12.09267      4.03089      4.03089         0.002976      0.000478     -0.000000
      8.06178      4.03089     -4.03089        -0.058893     -0.007811      0.000000
      4.03089      0.00000     -4.03089         0.001825      0.010146      0.000000
      8.06178      0.00000     -4.03089         0.001776      0.010269     -0.000000
      4.03089      0.00000      4.03089        -0.002004     -0.003054      0.000000
      8.06178      0.00000      4.03089        -0.001977     -0.002971      0.000000
     12.09267      4.03089      0.00000        -0.000099     -0.000819      0.006623
     16.12356      4.03089      0.00000        -0.000104     -0.000816      0.006587
      4.03089      4.03089      0.00000        -0.000099     -0.000819     -0.006623
      8.06178      4.03089      0.00000        -0.000104     -0.000816     -0.006587
      4.03089      0.00000      0.00000         0.000033      0.000844      0.001628
      8.06178      0.00000      0.00000         0.000041      0.000841     -0.001661
     12.09267      0.00000      0.00000         0.000033      0.000844     -0.001628
      0.00000      0.00000      0.00000         0.000041      0.000841      0.001661
 -----------------------------------------------------------------------------------
    total drift:                               -0.001872      0.000018      0.000000
```

## Frequencies at the wave vectors that the supercell holds, in THz

(0.500, 0.500, 0.500): 1.61 1.61 1.61 4.06 4.06 4.06 7.41 7.41 7.41 7.42 7.42 7.42 9.24 9.24 16.62

(0.500, 0.000, 0.500): 1.78 3.39 3.77 3.77 3.80 5.37 5.37 5.42 5.42 7.94 8.09 8.09 9.24 13.25 15.64

(0.500, 0.000, 0.000): 2.82 2.82 3.38 3.38 4.80 5.07 5.35 5.35 5.45 5.45 5.87 9.23 13.35 13.35 14.10

(−0.250, −0.250, 0.250): 2.86 2.86 3.60 3.76 4.03 4.03 5.43 5.78 5.78 6.72 6.72 8.43 11.72 11.72 16.07
